# A search for the whole electrode reaction for S1: Ba2Ge3Br16

Its self-consistent runs, the preliminary ones and those for corrections included. Energies and band edges depend on the cutoff and k-points, and different programs and functionals share no zero
| Program | Functional | Cutoff (eV) | Cell | Å³/atom | k-points | Energy (eV) | Pressure (GPa) | Largest force (eV/Å) |
| --- | --- | --- | --- | --- | --- | --- | --- | --- |
| VASP | r2scan+rvv10 (spin) | 500 | Ba4Br8 | 34.482 | 6 | −244.60674 |  | 0.0300 |
| VASP | r2scan+rvv10 | 600 | Ba4Br8 | 33.642 | 6 | −244.63728 | 0.013 | 0.0061 |
| VASP | r2scan+rvv10 | 600 | Ba4Br8 | 33.642 | 16 | −244.64336 | 0.026 | 0.0075 |
| VASP | r2scan+rvv10 (spin) | 500 | Ge8Br32 | 37.024 | 2 | −552.25421 |  | 0.1219 |
| VASP | r2scan+rvv10 | 600 | Ge8Br32 | 33.612 | 2 | −552.56861 | −0.032 | 0.0029 |
| VASP | r2scan+rvv10 | 600 | Ge8Br32 | 33.612 | 4 | −552.57059 | −0.041 | 0.0062 |
| VASP | r2scan+rvv10 (spin) | 500 | Li1Br1 | 20.878 | 10 | −20.60768 |  | 0.0000 |
| VASP | r2scan+rvv10 | 600 | Li1Br1 | 20.242 | 8 | −20.60864 | 0.021 | 0.0000 |
| VASP | r2scan+rvv10 | 600 | Li1Br1 | 20.242 | 29 | −20.61835 | −0.082 | 0.0000 |
| VASP | r2scan+rvv10 (spin) | 500 | Li30Ge8 | 15.769 | 3 | −242.70577 |  | 0.0355 |
| VASP | r2scan+rvv10 | 600 | Li30Ge8 | 15.877 | 4 | −242.95756 | 0.030 | 0.0120 |
| VASP | r2scan+rvv10 | 600 | Li30Ge8 | 15.877 | 10 | −242.91018 | −0.058 | 0.0190 |
| VASP | r2scan+rvv10 (spin) | 500 | Ba6Li3Br14 | 32.826 | 3 | −411.06203 |  | 0.1017 |
| VASP | r2scan+rvv10 | 600 | Ba6Li3Br14 | 32.055 | 6 | −411.11350 | −0.014 | 0.0273 |
| VASP | r2scan+rvv10 | 600 | Ba6Li3Br14 | 32.055 | 16 | −411.14466 | −0.027 | 0.0193 |
